# Optical properties: RbMg2Tl4HgI10, polymorph S253

The nominal charges in RbMg2Tl4HgI10 are Rb +1, Mg +2, Tl +1, Hg +1 and I -1.

Optical properties of RbMg2Tl4HgI10 in polymorph S253
Structure: S253 (Pm), 36 atoms
Method: independent electrons in r²SCAN+rVV10, shifted by 0.46 eV to HSE06's gap
Left out: excitons, local fields (not in the ±; a field response has them), transitions that need a phonon, spin–orbit coupling in the spectrum, bands over 25 eV up
Not converged: absorption just above the edge, and so its onset and a film's efficiency


VASP, diagonal of the static dielectric tensor before the shift (principal values and birefringence use the whole tensor)
     E(ev)        X           Y           Z
    0.000000    4.903250    5.317015    4.923611

VASP, HSE06's levels at the band edges (eV)
 k-point     4 :       0.5000    0.5000    0.0000
  band No.  band energies     occupation
    162       0.8792      2.00000
    163       0.9989      2.00000
    164       3.9702      0.00000
    165       4.5634      0.00000
 k-point     2 :       0.5000    0.0000    0.0000
  band No.  band energies     occupation
    162       0.7592      2.00000
    163       0.8963      2.00000
    164       3.8793      0.00000
    165       4.5079      0.00000

Direct transitions in r²SCAN+rVV10, with oscillator strengths f along x, y, z
lowest: 2.451 eV at (0.333, 0.333, 0), (I p 70%, Hg s 10% and Tl s 10%) → (Hg s 44% and I p 32%), f = 0.0000, 1.0056, 0.0000

First and highest prominent peaks of the mean ε₂ below 13 eV
3.10 eV: 1.59, I p → Hg s 33% and I p → I p 24%
5.36 eV: 8.42, I p → Tl p 49% and I p → I p 15%

Colour of daylight after 10 µm (CIELAB)
after the shift: L* 100, a* -4, b* 7
with no shift: L* 96, a* -15, b* 134

Values (± is the change between k-meshes, and at least the last digit)
Gap in r²SCAN+rVV10 (eV): 2.42
Gap in HSE06 (eV): 2.88 ± 0.04
Least direct gap after the shift (eV): 2.91 ± 0.04
Gap in HSE06 with r²SCAN's spin–orbit change (eV): 2.73 ± 0.04
Mean electronic permittivity after the shift: 4.74 ± 0.02
Most that the missing bands could add to it, by the sum rule: 0.10
Mean permittivity with no shift: 5.05
Mean index at 589 nm: 2.322 ± 0.010
Birefringence at 589 nm without local fields: 0.165 ± 0.007
Abbe number: 9 ± 1
Energy at which absorption first reaches 1 per µm (eV): 2.91 ± 0.04
Absorption 0.5 eV above the least direct gap (1/µm): 7.7 ± 0.4
Exciton's radius in the hydrogen model (Å): 4.4 (under the model's least radius, 8; binding: no value)
Ideal solar efficiency of a 500 nm film (%): 5.6 ± 0.5
Solar limit of a perfect absorber with the same gap (%): 6.1 ± 0.5



Wall time and hardware
Rough PBE steps, only to start the orbitals (for the spectrum), in VASP at 600 eV, 36 atoms of S253 (Pm), 8 k-points, 210 bands: 460 s on 60 CPU cores (AMD EPYC)
r²SCAN+rVV10, self-consistent (for the spectrum), in VASP at 600 eV, 36 atoms of S253 (Pm), 8 k-points, 210 bands: 1122 s on 60 CPU cores (AMD EPYC)
r²SCAN+rVV10, dielectric function at the held density (for the spectrum), in VASP at 600 eV, 36 atoms of S253 (Pm), 5 k-points, 600 bands: 1110 s on 60 CPU cores (AMD EPYC)
r²SCAN+rVV10, dielectric function at the held density (for the spectrum), in VASP at 600 eV, 36 atoms of S253 (Pm), 16 k-points, 600 bands: 3169 s on 60 CPU cores (AMD EPYC)
r²SCAN+rVV10, dipoles at single k-points at the held density (for the spectrum), in VASP at 600 eV, 36 atoms of S253 (Pm), 4 k-points, 240 bands: 1027 s on 60 CPU cores (AMD EPYC)
Rough PBE steps, only to start the orbitals (for HSE06's gap), in VASP at 500 eV, 36 atoms of S253 (Pm), 8 k-points, 210 bands: 242 s on 30 CPU cores (Intel(R) Xeon(R) Processor)
r²SCAN, self-consistent (for HSE06's gap), in VASP at 500 eV, 36 atoms of S253 (Pm), 8 k-points, 210 bands: 455 s on 30 CPU cores (Intel(R) Xeon(R) Processor)
r²SCAN, continued with the band edges' points (for HSE06's gap), in VASP at 500 eV, 36 atoms of S253 (Pm), 10 k-points, 210 bands: 457 s on 30 CPU cores (Intel(R) Xeon(R) Processor)
HSE06, self-consistent from converged r²SCAN orbitals (for HSE06's gap), in VASP at 500 eV, 36 atoms of S253 (Pm), 10 k-points, 195 bands: 4568 s on 30 CPU cores (Intel(R) Xeon(R) Processor)
Rough PBE steps, only to start the orbitals (for the error bar of HSE06's gap), in VASP at 500 eV, 36 atoms of S253 (Pm), 1 k-point, 210 bands: 37 s on 60 CPU cores (AMD EPYC)
r²SCAN, self-consistent (for the error bar of HSE06's gap), in VASP at 500 eV, 36 atoms of S253 (Pm), 1 k-point, 210 bands: 65 s on 60 CPU cores (AMD EPYC)
r²SCAN, continued with the band edges' points (for the error bar of HSE06's gap), in VASP at 500 eV, 36 atoms of S253 (Pm), 3 k-points, 200 bands: 123 s on 60 CPU cores (AMD EPYC)
HSE06, self-consistent from converged r²SCAN orbitals (for the error bar of HSE06's gap), in VASP at 500 eV, 36 atoms of S253 (Pm), 3 k-points, 200 bands: 284 s on 60 CPU cores (AMD EPYC)
Rough PBE steps, only to start the orbitals (for the spin–orbit change), in VASP at 500 eV, 36 atoms of S253 (Pm), 1 k-point, 210 bands: 51 s on 60 CPU cores (AMD EPYC)
r²SCAN, self-consistent (for the spin–orbit change), in VASP at 500 eV, 36 atoms of S253 (Pm), 1 k-point, 210 bands: 61 s on 60 CPU cores (AMD EPYC)
r²SCAN, continued with the band edges' points (for the spin–orbit change), in VASP at 500 eV, 36 atoms of S253 (Pm), 3 k-points, 200 bands: 131 s on 60 CPU cores (AMD EPYC)
Rough PBE steps, only to start the orbitals of spinors (for the spin–orbit change), in VASP at 500 eV, 36 atoms of S253 (Pm), 1 k-point, 405 bands: 188 s on 60 CPU cores (AMD EPYC)
r²SCAN with spin–orbit coupling, self-consistent (for the spin–orbit change), in VASP at 500 eV, 36 atoms of S253 (Pm), 1 k-point, 405 bands: 311 s on 60 CPU cores (AMD EPYC)
r²SCAN with spin–orbit coupling, continued with the band edges' points (for the spin–orbit change), in VASP at 500 eV, 36 atoms of S253 (Pm), 3 k-points, 405 bands: 844 s on 60 CPU cores (AMD EPYC)

Further known sources of error: the limited number of empty bands.
